# Phonons of S70 in DFT: Cs3K4Hg9Au2Cl27

Calculated with VASP (r²SCAN+rVV10) and phonopy.

## The displacements

| Run | Atom | Displacement (Å) | Energy above the undisplaced cell (meV) | Restoring force over displacement (eV/Å²) | Electronic steps |
| --- | --- | --- | --- | --- | --- |
| 1 | Cl 1 | 0.0200 −0.0001 −0.0001 | −0.13 | 1.893 | 10 |
| 2 | Cl 1 | −0.0008 0.0200 −0.0001 | 0.18 | 3.133 | 10 |
| 3 | Cl 1 | −0.0001 −0.0052 0.0193 | 0.29 | 1.830 | 10 |
| 4 | Cl 2 | 0.0200 −0.0001 −0.0001 | −0.11 | 2.514 | 10 |
| 5 | Cl 2 | −0.0008 0.0200 −0.0001 | 0.97 | 3.311 | 10 |
| 6 | Cl 2 | −0.0001 −0.0052 0.0193 | −0.21 | 2.558 | 10 |
| 7 | Cl 3 | 0.0200 −0.0001 −0.0001 | 0.98 | 5.206 | 10 |
| 8 | Cl 3 | −0.0008 0.0200 −0.0001 | 1.94 | 7.532 | 10 |
| 9 | Cl 3 | −0.0001 −0.0052 0.0193 | 1.04 | 2.058 | 10 |
| 10 | Cl 4 | 0.0200 −0.0001 −0.0001 | 1.62 | 6.894 | 10 |
| 11 | Cl 4 | −0.0008 0.0200 −0.0001 | −0.58 | 1.626 | 10 |
| 12 | Cl 4 | −0.0001 −0.0052 0.0193 | 1.26 | 5.112 | 10 |
| 13 | Cl 5 | 0.0200 −0.0001 −0.0001 | 1.22 | 7.569 | 10 |
| 14 | Cl 5 | −0.0008 0.0200 −0.0001 | −0.43 | 2.288 | 10 |
| 15 | Cl 5 | −0.0001 −0.0052 0.0193 | 0.67 | 4.560 | 10 |
| 16 | Cl 6 | 0.0200 −0.0001 −0.0001 | 2.05 | 8.517 | 10 |
| 17 | Cl 6 | −0.0008 0.0200 −0.0001 | 0.55 | 1.948 | 10 |
| 18 | Cl 6 | −0.0001 −0.0052 0.0193 | 1.19 | 6.062 | 10 |
| 19 | Cl 7 | 0.0200 −0.0001 −0.0001 | 1.15 | 7.437 | 10 |
| 20 | Cl 7 | −0.0008 0.0200 −0.0001 | 1.17 | 1.224 | 10 |
| 21 | Cl 7 | −0.0001 −0.0052 0.0193 | 0.82 | 5.466 | 10 |
| 22 | Cl 8 | 0.0200 −0.0001 −0.0001 | 1.00 | 6.573 | 10 |
| 23 | Cl 8 | −0.0008 0.0200 −0.0001 | 0.04 | 0.965 | 10 |
| 24 | Cl 8 | −0.0001 −0.0052 0.0193 | 1.71 | 5.512 | 10 |
| 25 | Cl 9 | 0.0200 −0.0001 −0.0001 | 1.47 | 7.806 | 10 |
| 26 | Cl 9 | −0.0008 0.0200 −0.0001 | 0.45 | 2.678 | 10 |
| 27 | Cl 9 | −0.0001 −0.0052 0.0193 | 1.63 | 7.032 | 10 |
| 28 | Cl 10 | 0.0200 −0.0001 −0.0001 | 0.76 | 1.907 | 10 |
| 29 | Cl 10 | −0.0008 0.0200 −0.0001 | 0.03 | 2.014 | 10 |
| 30 | Cl 10 | −0.0001 −0.0052 0.0193 | 0.61 | 2.659 | 10 |
| 31 | Cl 11 | 0.0200 −0.0001 −0.0001 | 1.16 | 6.639 | 10 |
| 32 | Cl 11 | −0.0008 0.0200 −0.0001 | 0.64 | 2.793 | 10 |
| 33 | Cl 11 | −0.0001 −0.0052 0.0193 | 1.49 | 7.900 | 10 |
| 34 | Cl 12 | 0.0200 −0.0001 −0.0001 | 0.91 | 2.209 | 10 |
| 35 | Cl 12 | −0.0008 0.0200 −0.0001 | 0.98 | 2.756 | 10 |
| 36 | Cl 12 | −0.0001 −0.0052 0.0193 | 0.60 | 2.371 | 10 |
| 37 | Cl 13 | 0.0200 −0.0001 −0.0001 | 1.20 | 5.997 | 10 |
| 38 | Cl 13 | −0.0008 0.0200 −0.0001 | 0.03 | 2.136 | 10 |
| 39 | Cl 13 | −0.0001 −0.0052 0.0193 | 0.83 | 4.560 | 10 |
| 40 | Cl 14 | 0.0200 −0.0001 −0.0001 | 2.97 | 10.426 | 10 |
| 41 | Cl 14 | −0.0008 0.0200 −0.0001 | 0.56 | 2.279 | 10 |
| 42 | Cl 14 | −0.0001 −0.0052 0.0193 | 0.59 | 3.032 | 10 |
| 43 | Cl 15 | 0.0200 −0.0001 −0.0001 | 3.30 | 10.065 | 10 |
| 44 | Cl 15 | −0.0008 0.0200 −0.0001 | 0.46 | 2.544 | 10 |
| 45 | Cl 15 | −0.0001 −0.0052 0.0193 | 0.48 | 2.351 | 10 |
| 46 | Cl 16 | 0.0200 −0.0001 −0.0001 | 1.41 | 10.407 | 10 |
| 47 | Cl 16 | −0.0008 0.0200 −0.0001 | 0.08 | 2.357 | 10 |
| 48 | Cl 16 | −0.0001 −0.0052 0.0193 | 0.90 | 2.967 | 10 |
| 49 | Cl 17 | 0.0200 −0.0001 −0.0001 | 0.76 | 11.377 | 10 |
| 50 | Cl 17 | −0.0008 0.0200 −0.0001 | 0.50 | 2.147 | 10 |
| 51 | Cl 17 | −0.0001 −0.0052 0.0193 | 0.22 | 1.607 | 10 |
| 52 | Cl 18 | 0.0200 −0.0001 −0.0001 | 1.03 | 5.989 | 10 |
| 53 | Cl 18 | −0.0008 0.0200 −0.0001 | 0.67 | 1.805 | 10 |
| 54 | Cl 18 | −0.0001 −0.0052 0.0193 | 0.57 | 3.433 | 10 |
| 55 | Cl 19 | 0.0200 −0.0001 −0.0001 | 0.93 | 2.055 | 10 |
| 56 | Cl 19 | −0.0008 0.0200 −0.0001 | 0.66 | 2.965 | 10 |
| 57 | Cl 19 | −0.0001 −0.0052 0.0193 | 0.65 | 2.033 | 10 |
| 58 | Cl 20 | 0.0200 −0.0001 −0.0001 | 1.69 | 9.992 | 10 |
| 59 | Cl 20 | −0.0008 0.0200 −0.0001 | 1.20 | 1.813 | 10 |
| 60 | Cl 20 | −0.0001 −0.0052 0.0193 | 1.25 | 4.652 | 10 |
| 61 | Cl 21 | 0.0200 −0.0001 −0.0001 | 2.18 | 6.307 | 10 |
| 62 | Cl 21 | −0.0008 0.0200 −0.0001 | 1.17 | 5.584 | 10 |
| 63 | Cl 21 | −0.0001 −0.0052 0.0193 | −0.22 | 1.185 | 10 |
| 64 | Cl 22 | 0.0200 −0.0001 −0.0001 | 1.12 | 5.928 | 10 |
| 65 | Cl 22 | −0.0008 0.0200 −0.0001 | 0.19 | 1.656 | 10 |
| 66 | Cl 22 | −0.0001 −0.0052 0.0193 | 0.79 | 5.245 | 10 |
| 67 | Cl 23 | 0.0200 −0.0001 −0.0001 | 1.75 | 7.651 | 10 |
| 68 | Cl 23 | −0.0008 0.0200 −0.0001 | 0.37 | 1.388 | 10 |
| 69 | Cl 23 | −0.0001 −0.0052 0.0193 | 0.68 | 5.388 | 10 |
| 70 | Cl 24 | 0.0200 −0.0001 −0.0001 | 1.37 | 5.279 | 10 |
| 71 | Cl 24 | −0.0008 0.0200 −0.0001 | 1.16 | 7.212 | 10 |
| 72 | Cl 24 | −0.0001 −0.0052 0.0193 | 0.01 | 2.141 | 10 |
| 73 | Cl 25 | 0.0200 −0.0001 −0.0001 | 1.77 | 8.313 | 10 |
| 74 | Cl 25 | −0.0008 0.0200 −0.0001 | 1.14 | 3.179 | 10 |
| 75 | Cl 25 | −0.0001 −0.0052 0.0193 | 0.76 | 2.054 | 10 |
| 76 | Cl 26 | 0.0200 −0.0001 −0.0001 | 2.07 | 8.272 | 10 |
| 77 | Cl 26 | −0.0008 0.0200 −0.0001 | 0.87 | 1.653 | 10 |
| 78 | Cl 26 | −0.0001 −0.0052 0.0193 | 0.56 | 4.252 | 10 |
| 79 | Cl 27 | 0.0200 −0.0001 −0.0001 | 2.02 | 8.195 | 10 |
| 80 | Cl 27 | −0.0008 0.0200 −0.0001 | 1.00 | 1.876 | 10 |
| 81 | Cl 27 | −0.0001 −0.0052 0.0193 | 0.77 | 4.335 | 10 |
| 82 | K 28 | 0.0200 −0.0001 −0.0001 | 0.44 | 1.278 | 10 |
| 83 | K 28 | −0.0008 0.0200 −0.0001 | 0.37 | 1.563 | 10 |
| 84 | K 28 | −0.0001 −0.0052 0.0193 | 0.01 | 1.645 | 10 |
| 85 | K 29 | 0.0200 −0.0001 −0.0001 | −0.10 | 0.812 | 10 |
| 86 | K 29 | −0.0008 0.0200 −0.0001 | 0.38 | 1.833 | 10 |
| 87 | K 29 | −0.0001 −0.0052 0.0193 | 0.71 | 1.725 | 10 |
| 88 | K 30 | 0.0200 −0.0001 −0.0001 | −0.18 | 1.595 | 10 |
| 89 | K 30 | −0.0008 0.0200 −0.0001 | 0.20 | 1.795 | 10 |
| 90 | K 30 | −0.0001 −0.0052 0.0193 | 0.28 | 1.769 | 10 |
| 91 | K 31 | 0.0200 −0.0001 −0.0001 | 0.16 | 1.372 | 10 |
| 92 | K 31 | −0.0008 0.0200 −0.0001 | 0.42 | 2.030 | 10 |
| 93 | K 31 | −0.0001 −0.0052 0.0193 | 0.52 | 1.486 | 10 |
| 94 | Cs 32 | 0.0200 −0.0001 −0.0001 | 0.38 | 2.139 | 10 |
| 95 | Cs 32 | −0.0008 0.0200 −0.0001 | 0.21 | 1.401 | 10 |
| 96 | Cs 32 | −0.0001 −0.0052 0.0193 | 0.59 | 2.333 | 10 |
| 97 | Cs 33 | 0.0200 −0.0001 −0.0001 | 0.77 | 2.720 | 10 |
| 98 | Cs 33 | −0.0008 0.0200 −0.0001 | 0.31 | 1.582 | 10 |
| 99 | Cs 33 | −0.0001 −0.0052 0.0193 | 0.50 | 2.393 | 10 |
| 100 | Cs 34 | 0.0200 −0.0001 −0.0001 | 0.25 | 1.304 | 10 |
| 101 | Cs 34 | −0.0008 0.0200 −0.0001 | 0.24 | 1.507 | 10 |
| 102 | Cs 34 | −0.0001 −0.0052 0.0193 | 0.34 | 1.234 | 10 |
| 103 | Au 35 | 0.0200 −0.0001 −0.0001 | 3.44 | 15.571 | 10 |
| 104 | Au 35 | −0.0008 0.0200 −0.0001 | 0.35 | 3.045 | 10 |
| 105 | Au 35 | −0.0001 −0.0052 0.0193 | 2.17 | 8.538 | 10 |
| 106 | Au 36 | 0.0200 −0.0001 −0.0001 | 1.87 | 9.572 | 10 |
| 107 | Au 36 | −0.0008 0.0200 −0.0001 | 2.58 | 13.031 | 10 |
| 108 | Au 36 | −0.0001 −0.0052 0.0193 | 0.60 | 3.273 | 10 |
| 109 | Hg 37 | 0.0200 −0.0001 −0.0001 | 2.17 | 13.324 | 10 |
| 110 | Hg 37 | −0.0008 0.0200 −0.0001 | 0.64 | 1.284 | 10 |
| 111 | Hg 37 | −0.0001 −0.0052 0.0193 | 1.75 | 10.092 | 10 |
| 112 | Hg 38 | 0.0200 −0.0001 −0.0001 | 2.35 | 14.234 | 10 |
| 113 | Hg 38 | −0.0008 0.0200 −0.0001 | 0.26 | 2.288 | 10 |
| 114 | Hg 38 | −0.0001 −0.0052 0.0193 | 1.77 | 9.254 | 10 |
| 115 | Hg 39 | 0.0200 −0.0001 −0.0001 | 2.53 | 13.309 | 10 |
| 116 | Hg 39 | −0.0008 0.0200 −0.0001 | 0.28 | 2.101 | 10 |
| 117 | Hg 39 | −0.0001 −0.0052 0.0193 | 1.54 | 8.713 | 10 |
| 118 | Hg 40 | 0.0200 −0.0001 −0.0001 | 4.66 | 21.242 | 10 |
| 119 | Hg 40 | −0.0008 0.0200 −0.0001 | 0.29 | 2.155 | 10 |
| 120 | Hg 40 | −0.0001 −0.0052 0.0193 | 0.95 | 2.371 | 10 |
| 121 | Hg 41 | 0.0200 −0.0001 −0.0001 | 3.47 | 20.107 | 10 |
| 122 | Hg 41 | −0.0008 0.0200 −0.0001 | 0.34 | 2.024 | 10 |
| 123 | Hg 41 | −0.0001 −0.0052 0.0193 | 0.15 | 4.005 | 10 |
| 124 | Hg 42 | 0.0200 −0.0001 −0.0001 | 2.69 | 12.241 | 10 |
| 125 | Hg 42 | −0.0008 0.0200 −0.0001 | 0.70 | 5.008 | 10 |
| 126 | Hg 42 | −0.0001 −0.0052 0.0193 | 2.79 | 13.219 | 10 |
| 127 | Hg 43 | 0.0200 −0.0001 −0.0001 | 3.11 | 13.918 | 10 |
| 128 | Hg 43 | −0.0008 0.0200 −0.0001 | 0.56 | 2.365 | 10 |
| 129 | Hg 43 | −0.0001 −0.0052 0.0193 | 1.73 | 8.442 | 10 |
| 130 | Hg 44 | 0.0200 −0.0001 −0.0001 | 2.20 | 12.584 | 10 |
| 131 | Hg 44 | −0.0008 0.0200 −0.0001 | 1.02 | 7.616 | 10 |
| 132 | Hg 44 | −0.0001 −0.0052 0.0193 | 0.34 | 1.676 | 10 |
| 133 | Hg 45 | 0.0200 −0.0001 −0.0001 | 2.23 | 11.336 | 10 |
| 134 | Hg 45 | −0.0008 0.0200 −0.0001 | 0.35 | 2.226 | 10 |
| 135 | Hg 45 | −0.0001 −0.0052 0.0193 | 1.60 | 6.933 | 10 |
| 136 | Cl 1 | −0.0200 0.0001 0.0001 | 0.89 | 1.965 | 10 |
| 137 | Cl 1 | 0.0008 −0.0200 0.0001 | 1.06 | 3.087 | 10 |
| 138 | Cl 1 | 0.0001 0.0052 −0.0193 | 0.42 | 1.773 | 10 |
| 139 | Cl 2 | −0.0200 0.0001 0.0001 | 1.10 | 2.412 | 10 |
| 140 | Cl 2 | 0.0008 −0.0200 0.0001 | 0.33 | 3.215 | 10 |
| 141 | Cl 2 | 0.0001 0.0052 −0.0193 | 1.24 | 2.614 | 10 |
| 142 | Cl 3 | −0.0200 0.0001 0.0001 | 1.07 | 5.041 | 10 |
| 143 | Cl 3 | 0.0008 −0.0200 0.0001 | 1.00 | 7.133 | 10 |
| 144 | Cl 3 | 0.0001 0.0052 −0.0193 | −0.22 | 2.007 | 10 |
| 145 | Cl 4 | −0.0200 0.0001 0.0001 | 1.20 | 7.232 | 10 |
| 146 | Cl 4 | 0.0008 −0.0200 0.0001 | 1.21 | 1.561 | 10 |
| 147 | Cl 4 | 0.0001 0.0052 −0.0193 | 0.77 | 5.054 | 10 |
| 148 | Cl 5 | −0.0200 0.0001 0.0001 | 1.89 | 7.933 | 10 |
| 149 | Cl 5 | 0.0008 −0.0200 0.0001 | 1.34 | 2.272 | 10 |
| 150 | Cl 5 | 0.0001 0.0052 −0.0193 | 1.13 | 4.457 | 10 |
| 151 | Cl 6 | −0.0200 0.0001 0.0001 | 1.47 | 9.014 | 10 |
| 152 | Cl 6 | 0.0008 −0.0200 0.0001 | 0.22 | 1.887 | 10 |
| 153 | Cl 6 | 0.0001 0.0052 −0.0193 | 1.20 | 5.925 | 10 |
| 154 | Cl 7 | −0.0200 0.0001 0.0001 | 1.76 | 7.148 | 10 |
| 155 | Cl 7 | 0.0008 −0.0200 0.0001 | −0.66 | 1.261 | 10 |
| 156 | Cl 7 | 0.0001 0.0052 −0.0193 | 1.37 | 5.534 | 10 |
| 157 | Cl 8 | −0.0200 0.0001 0.0001 | 1.55 | 6.192 | 10 |
| 158 | Cl 8 | 0.0008 −0.0200 0.0001 | 0.34 | 0.931 | 10 |
| 159 | Cl 8 | 0.0001 0.0052 −0.0193 | 0.51 | 5.605 | 10 |
| 160 | Cl 9 | −0.0200 0.0001 0.0001 | 1.60 | 7.508 | 10 |
| 161 | Cl 9 | 0.0008 −0.0200 0.0001 | 0.64 | 2.785 | 10 |
| 162 | Cl 9 | 0.0001 0.0052 −0.0193 | 1.24 | 7.322 | 10 |
| 163 | Cl 10 | −0.0200 0.0001 0.0001 | −0.01 | 1.849 | 10 |
| 164 | Cl 10 | 0.0008 −0.0200 0.0001 | 0.78 | 2.055 | 10 |
| 165 | Cl 10 | 0.0001 0.0052 −0.0193 | 0.45 | 2.593 | 10 |
| 166 | Cl 11 | −0.0200 0.0001 0.0001 | 1.54 | 6.875 | 10 |
| 167 | Cl 11 | 0.0008 −0.0200 0.0001 | 0.46 | 2.739 | 10 |
| 168 | Cl 11 | 0.0001 0.0052 −0.0193 | 1.63 | 7.641 | 10 |
| 169 | Cl 12 | −0.0200 0.0001 0.0001 | −0.00 | 2.328 | 10 |
| 170 | Cl 12 | 0.0008 −0.0200 0.0001 | 0.15 | 2.880 | 10 |
| 171 | Cl 12 | 0.0001 0.0052 −0.0193 | 0.33 | 2.301 | 10 |
| 172 | Cl 13 | −0.0200 0.0001 0.0001 | 1.26 | 6.295 | 10 |
| 173 | Cl 13 | 0.0008 −0.0200 0.0001 | 0.80 | 2.012 | 10 |
| 174 | Cl 13 | 0.0001 0.0052 −0.0193 | 0.99 | 4.528 | 10 |
| 175 | Cl 14 | −0.0200 0.0001 0.0001 | 1.37 | 11.309 | 10 |
| 176 | Cl 14 | 0.0008 −0.0200 0.0001 | 0.35 | 2.268 | 10 |
| 177 | Cl 14 | 0.0001 0.0052 −0.0193 | 0.65 | 3.183 | 10 |
| 178 | Cl 15 | −0.0200 0.0001 0.0001 | 0.90 | 10.881 | 10 |
| 179 | Cl 15 | 0.0008 −0.0200 0.0001 | 0.55 | 2.486 | 10 |
| 180 | Cl 15 | 0.0001 0.0052 −0.0193 | 0.46 | 2.321 | 10 |
| 181 | Cl 16 | −0.0200 0.0001 0.0001 | 2.60 | 9.676 | 10 |
| 182 | Cl 16 | 0.0008 −0.0200 0.0001 | 0.86 | 2.358 | 10 |
| 183 | Cl 16 | 0.0001 0.0052 −0.0193 | 0.25 | 2.814 | 10 |
| 184 | Cl 17 | −0.0200 0.0001 0.0001 | 3.59 | 10.418 | 10 |
| 185 | Cl 17 | 0.0008 −0.0200 0.0001 | 0.35 | 2.122 | 10 |
| 186 | Cl 17 | 0.0001 0.0052 −0.0193 | 0.39 | 1.411 | 10 |
| 187 | Cl 18 | −0.0200 0.0001 0.0001 | 1.28 | 5.555 | 10 |
| 188 | Cl 18 | 0.0008 −0.0200 0.0001 | 0.03 | 1.677 | 10 |
| 189 | Cl 18 | 0.0001 0.0052 −0.0193 | 0.83 | 3.553 | 10 |
| 190 | Cl 19 | −0.0200 0.0001 0.0001 | −0.13 | 1.958 | 10 |
| 191 | Cl 19 | 0.0008 −0.0200 0.0001 | 0.52 | 2.972 | 10 |
| 192 | Cl 19 | 0.0001 0.0052 −0.0193 | 0.14 | 1.954 | 10 |
| 193 | Cl 20 | −0.0200 0.0001 0.0001 | 2.17 | 9.310 | 10 |
| 194 | Cl 20 | 0.0008 −0.0200 0.0001 | −0.47 | 1.898 | 10 |
| 195 | Cl 20 | 0.0001 0.0052 −0.0193 | 0.62 | 4.735 | 10 |
| 196 | Cl 21 | −0.0200 0.0001 0.0001 | 0.40 | 6.621 | 10 |
| 197 | Cl 21 | 0.0008 −0.0200 0.0001 | 1.01 | 5.331 | 10 |
| 198 | Cl 21 | 0.0001 0.0052 −0.0193 | 0.67 | 1.026 | 10 |
| 199 | Cl 22 | −0.0200 0.0001 0.0001 | 1.33 | 6.307 | 10 |
| 200 | Cl 22 | 0.0008 −0.0200 0.0001 | 0.46 | 1.594 | 10 |
| 201 | Cl 22 | 0.0001 0.0052 −0.0193 | 1.30 | 5.134 | 10 |
| 202 | Cl 23 | −0.0200 0.0001 0.0001 | 1.39 | 8.078 | 10 |
| 203 | Cl 23 | 0.0008 −0.0200 0.0001 | 0.17 | 1.304 | 10 |
| 204 | Cl 23 | 0.0001 0.0052 −0.0193 | 1.48 | 5.317 | 10 |
| 205 | Cl 24 | −0.0200 0.0001 0.0001 | 0.76 | 5.353 | 10 |
| 206 | Cl 24 | 0.0008 −0.0200 0.0001 | 1.79 | 7.543 | 10 |
| 207 | Cl 24 | 0.0001 0.0052 −0.0193 | 0.87 | 2.260 | 10 |
| 208 | Cl 25 | −0.0200 0.0001 0.0001 | 1.51 | 8.038 | 10 |
| 209 | Cl 25 | 0.0008 −0.0200 0.0001 | 0.15 | 3.219 | 10 |
| 210 | Cl 25 | 0.0001 0.0052 −0.0193 | 0.06 | 2.057 | 10 |
| 211 | Cl 26 | −0.0200 0.0001 0.0001 | 1.14 | 7.792 | 10 |
| 212 | Cl 26 | 0.0008 −0.0200 0.0001 | −0.22 | 1.629 | 10 |
| 213 | Cl 26 | 0.0001 0.0052 −0.0193 | 1.17 | 4.408 | 10 |
| 214 | Cl 27 | −0.0200 0.0001 0.0001 | 1.17 | 7.700 | 10 |
| 215 | Cl 27 | 0.0008 −0.0200 0.0001 | −0.22 | 1.975 | 10 |
| 216 | Cl 27 | 0.0001 0.0052 −0.0193 | 0.97 | 4.331 | 10 |
| 217 | K 28 | −0.0200 0.0001 0.0001 | 0.06 | 1.203 | 10 |
| 218 | K 28 | 0.0008 −0.0200 0.0001 | 0.26 | 1.553 | 10 |
| 219 | K 28 | 0.0001 0.0052 −0.0193 | 0.65 | 1.686 | 10 |
| 220 | K 29 | −0.0200 0.0001 0.0001 | 0.44 | 0.850 | 10 |
| 221 | K 29 | 0.0008 −0.0200 0.0001 | 0.37 | 1.867 | 10 |
| 222 | K 29 | 0.0001 0.0052 −0.0193 | −0.02 | 1.695 | 10 |
| 223 | K 30 | −0.0200 0.0001 0.0001 | 0.83 | 1.601 | 10 |
| 224 | K 30 | 0.0008 −0.0200 0.0001 | 0.53 | 1.834 | 10 |
| 225 | K 30 | 0.0001 0.0052 −0.0193 | 0.44 | 1.837 | 10 |
| 226 | K 31 | −0.0200 0.0001 0.0001 | 0.39 | 1.402 | 10 |
| 227 | K 31 | 0.0008 −0.0200 0.0001 | 0.40 | 2.038 | 10 |
| 228 | K 31 | 0.0001 0.0052 −0.0193 | 0.07 | 1.465 | 10 |
| 229 | Cs 32 | −0.0200 0.0001 0.0001 | 0.47 | 2.143 | 10 |
| 230 | Cs 32 | 0.0008 −0.0200 0.0001 | 0.35 | 1.399 | 10 |
| 231 | Cs 32 | 0.0001 0.0052 −0.0193 | 0.34 | 2.321 | 10 |
| 232 | Cs 33 | −0.0200 0.0001 0.0001 | 0.31 | 2.704 | 10 |
| 233 | Cs 33 | 0.0008 −0.0200 0.0001 | 0.33 | 1.604 | 10 |
| 234 | Cs 33 | 0.0001 0.0052 −0.0193 | 0.44 | 2.350 | 10 |
| 235 | Cs 34 | −0.0200 0.0001 0.0001 | 0.27 | 1.323 | 10 |
| 236 | Cs 34 | 0.0008 −0.0200 0.0001 | 0.36 | 1.525 | 10 |
| 237 | Cs 34 | 0.0001 0.0052 −0.0193 | 0.15 | 1.275 | 10 |
| 238 | Au 35 | −0.0200 0.0001 0.0001 | 2.83 | 15.752 | 10 |
| 239 | Au 35 | 0.0008 −0.0200 0.0001 | 0.86 | 3.020 | 10 |
| 240 | Au 35 | 0.0001 0.0052 −0.0193 | 1.28 | 8.776 | 10 |
| 241 | Au 36 | −0.0200 0.0001 0.0001 | 2.00 | 9.689 | 10 |
| 242 | Au 36 | 0.0008 −0.0200 0.0001 | 2.62 | 13.011 | 10 |
| 243 | Au 36 | 0.0001 0.0052 −0.0193 | 0.73 | 3.354 | 10 |
| 244 | Hg 37 | −0.0200 0.0001 0.0001 | 3.15 | 13.251 | 10 |
| 245 | Hg 37 | 0.0008 −0.0200 0.0001 | −0.13 | 1.246 | 10 |
| 246 | Hg 37 | 0.0001 0.0052 −0.0193 | 2.29 | 10.148 | 10 |
| 247 | Hg 38 | −0.0200 0.0001 0.0001 | 3.33 | 14.215 | 10 |
| 248 | Hg 38 | 0.0008 −0.0200 0.0001 | 0.66 | 2.342 | 10 |
| 249 | Hg 38 | 0.0001 0.0052 −0.0193 | 1.91 | 9.177 | 10 |
| 250 | Hg 39 | −0.0200 0.0001 0.0001 | 2.84 | 13.514 | 10 |
| 251 | Hg 39 | 0.0008 −0.0200 0.0001 | 0.58 | 2.241 | 10 |
| 252 | Hg 39 | 0.0001 0.0052 −0.0193 | 1.94 | 8.739 | 10 |
| 253 | Hg 40 | −0.0200 0.0001 0.0001 | 3.86 | 21.380 | 10 |
| 254 | Hg 40 | 0.0008 −0.0200 0.0001 | 0.59 | 2.237 | 10 |
| 255 | Hg 40 | 0.0001 0.0052 −0.0193 | −0.03 | 2.304 | 10 |
| 256 | Hg 41 | −0.0200 0.0001 0.0001 | 4.57 | 20.065 | 10 |
| 257 | Hg 41 | 0.0008 −0.0200 0.0001 | 0.49 | 2.067 | 10 |
| 258 | Hg 41 | 0.0001 0.0052 −0.0193 | 1.45 | 3.870 | 10 |
| 259 | Hg 42 | −0.0200 0.0001 0.0001 | 2.23 | 12.351 | 10 |
| 260 | Hg 42 | 0.0008 −0.0200 0.0001 | 1.29 | 4.989 | 10 |
| 261 | Hg 42 | 0.0001 0.0052 −0.0193 | 2.49 | 13.222 | 10 |
| 262 | Hg 43 | −0.0200 0.0001 0.0001 | 2.48 | 14.059 | 10 |
| 263 | Hg 43 | 0.0008 −0.0200 0.0001 | 0.40 | 2.430 | 10 |
| 264 | Hg 43 | 0.0001 0.0052 −0.0193 | 1.66 | 8.616 | 10 |
| 265 | Hg 44 | −0.0200 0.0001 0.0001 | 2.87 | 12.755 | 10 |
| 266 | Hg 44 | 0.0008 −0.0200 0.0001 | 2.06 | 7.769 | 10 |
| 267 | Hg 44 | 0.0001 0.0052 −0.0193 | 0.36 | 1.798 | 10 |
| 268 | Hg 45 | −0.0200 0.0001 0.0001 | 2.30 | 11.373 | 10 |
| 269 | Hg 45 | 0.0008 −0.0200 0.0001 | 0.54 | 2.211 | 10 |
| 270 | Hg 45 | 0.0001 0.0052 −0.0193 | 1.19 | 7.002 | 10 |

## The run that the report quotes

```
DAV:   4    -0.859723599534E+03   -0.12244E-02   -0.16412E-02  1024   0.789E-01    0.728E-01
DAV:   5    -0.859723851757E+03   -0.25222E-03   -0.38765E-03  1056   0.256E-01    0.264E-01
DAV:   6    -0.859723822249E+03    0.29507E-04   -0.51376E-04  1016   0.211E-01    0.130E-01
DAV:   7    -0.859723856028E+03   -0.33779E-04   -0.25424E-04   960   0.651E-02    0.480E-02
DAV:   8    -0.859723845755E+03    0.10273E-04   -0.44860E-05   864   0.493E-02    0.245E-02
DAV:   9    -0.859723843950E+03    0.18051E-05   -0.15369E-05   696   0.185E-02    0.960E-03
DAV:  10    -0.859723843825E+03    0.12506E-06   -0.29311E-06   456   0.761E-03
   1 F= -.85972384E+03 E0= -.85972384E+03  d E =-.201681E-45
```

```
  FREE ENERGIE OF THE ION-ELECTRON SYSTEM (eV)
  ---------------------------------------------------
  free  energy   TOTEN  =      -859.72384382 eV

  energy  without entropy=     -859.72384382  energy(sigma->0) =     -859.72384382
 POSITION                                       TOTAL-FORCE (eV/Angst)
 -----------------------------------------------------------------------------------
      1.06556      4.89320      7.35980         0.025745      0.023088      0.009752
      5.20802      0.60413      0.77391         0.027577     -0.013906      0.032225
      6.55541      7.43639      4.75004         0.000466     -0.024089     -0.039262
      2.75454     -1.20712      5.65171        -0.008339      0.044543     -0.002506
      8.73860      1.83234      1.57853         0.016279      0.046923      0.024038
      3.13221      3.11452     10.56368        -0.014567     -0.008389     -0.002175
      4.96811      1.23056      4.32287         0.013251     -0.046183      0.001946
      2.37891     -0.26847     13.24520         0.014570      0.007855     -0.027475
      6.68046      3.65772      6.35718         0.003727      0.004668     -0.009836
      4.65058     -3.03401     11.99824        -0.018816      0.016951      0.001426
      0.71725      5.62452      3.60068         0.011060     -0.004665      0.003361
      2.48538     -0.54538      9.32838        -0.022942     -0.022135     -0.013026
      4.37716      6.04272      8.25071         0.001080      0.019234      0.008977
      3.92787      2.35052      7.33230        -0.042337     -0.006140     -0.001514
      7.95077      7.64897      1.26222        -0.259212     -0.042308      0.035924
      8.60818      1.57255      8.65455         0.031212      0.021174     -0.010366
      3.42335      6.83927      1.99141        -0.146615     -0.032624      0.031984
      0.47877      5.89276     11.05178         0.007169     -0.015296      0.002331
      6.34653      4.40032      2.48553        -0.028101     -0.003611     -0.015308
      8.45046      2.20465     12.92461         0.013675     -0.041939     -0.028406
      5.01710      2.78466     13.60000        -0.046170     -0.005787      0.023658
      6.38443     -0.43325     13.99891         0.002913      0.006725      0.015483
      5.96425      0.43586     10.33728        -0.010208     -0.004735      0.019184
      0.69073      1.75122      5.08458        -0.013306      0.016366      0.025736
      1.76404     -3.87642     14.69666        -0.003375     -0.026007     -0.024674
      8.02207     -1.95406      8.26974        -0.022412     -0.028911      0.008606
      2.76149      3.32244      1.69503        -0.019869     -0.029984     -0.002524
      2.38151      0.30528      2.67071        -0.013516      0.001109      0.015118
      0.01782      4.84336      0.63296         0.007963      0.004497     -0.016345
     -0.10458     -0.38831     11.06667         0.024727      0.009017      0.006622
      5.36920     -0.38901      7.28051         0.005244     -0.000432     -0.011699
      3.76328      4.79231      4.91643         0.003143      0.000987     -0.001836
      7.26782      5.51489     13.65566        -0.009920     -0.003093      0.002168
      6.58135      4.03170      9.84784         0.000055      0.003036     -0.004406
      1.31179      2.77158     11.88985        -0.016594      0.011776     -0.020383
      8.34530     -0.09816      4.92033         0.001693     -0.000420      0.002248
      4.12360     -0.04427     11.69572         0.025509     -0.018216      0.008466
      6.81016      1.57838      2.91056         0.028657      0.011052      0.005837
      4.68412      3.33604      0.35005         0.010167      0.007878      0.011841
      5.69625      7.15793      1.70838         0.406947      0.074693     -0.083910
      1.71117      2.12559      8.00712         0.028192      0.005161      0.035071
      8.28464      4.60133      5.00580        -0.013075      0.014718     -0.004666
      0.92459     -1.64850      7.06541        -0.017925     -0.005325     -0.004139
      3.23417      4.33717     13.70431         0.014077      0.028798      0.002539
      2.51217      5.96016      9.75571         0.002200      0.003947     -0.010083
 -----------------------------------------------------------------------------------
    total drift:                               -0.001310      0.002158      0.000510
```

## Frequencies at the wave vectors that the supercell holds, in THz

Further known sources of error: the phonons' missing dipole–dipole term.
